# A search for the whole electrode reaction for F1-1: K2TlAgHg2Sb6O18

Its self-consistent runs, the preliminary ones and those for corrections included. Energies and band edges depend on the cutoff and k-points, and different programs and functionals share no zero
| Program | Functional | Cutoff (eV) | Cell | Å³/atom | k-points | Energy (eV) | Pressure (GPa) | Largest force (eV/Å) |
| --- | --- | --- | --- | --- | --- | --- | --- | --- |
| VASP | r2scan+rvv10 (spin) | 500 | Ag6Hg2 | 18.303 | 9 | −209.60367 |  | 0.0257 |
| VASP | r2scan+rvv10 | 600 | Ag6Hg2 | 17.900 | 12 | −210.14718 | 0.044 | 0.0015 |
| VASP | r2scan+rvv10 (spin) | 500 | Ag6Hg2 | 17.900 | 24 | −209.84888 |  | 0.0393 |
| VASP | r2scan+rvv10 | 500 | Ag6Hg2 | 17.900 | 24 | −209.84888 |  | 0.0334 |
| VASP | r2scan+rvv10 | 600 | Ag6Hg2 | 17.900 | 40 | −209.99710 | 0.100 | 0.0469 |
| VASP | r2scan+rvv10 (spin) | 500 | Hg4Sb4O14 | 12.825 | 3 | −403.93279 |  | 0.0116 |
| VASP | r2scan+rvv10 | 600 | Hg4Sb4O14 | 12.697 | 3 | −403.98302 | −0.025 | 0.0071 |
| VASP | r2scan+rvv10 | 600 | Hg4Sb4O14 | 12.697 | 8 | −403.99378 | 0.045 | 0.0056 |
| VASP | r2scan+rvv10 | 600 | Hg4Sb4O14 | 12.697 | 8 | −403.99379 | 0.044 | 0.0058 |
| VASP | r2scan+rvv10 (spin) | 500 | K2Sb10O26 | 13.187 | 7 | −481.03727 |  | 0.1087 |
| VASP | r2scan+rvv10 | 600 | K2Sb10O26 | 13.044 | 5 | −481.06710 | 0.128 | 0.0309 |
| VASP | r2scan+rvv10 | 600 | K2Sb10O26 | 13.044 | 22 | −481.07710 | 0.097 | 0.0226 |
| VASP | r2scan+rvv10 (spin) | 500 | K12Sb12O36 | 14.912 | 4 | −719.39823 |  | 0.0498 |
| VASP | r2scan+rvv10 | 600 | K12Sb12O36 | 14.712 | 2 | −719.47347 | 0.076 | 0.0166 |
| VASP | r2scan+rvv10 | 600 | K12Sb12O36 | 14.712 | 6 | −719.48728 | −0.084 | 0.0076 |
| VASP | r2scan+rvv10 (spin) | 500 | Tl2Sb2O6 | 18.069 | 8 | −204.62091 |  | 0.0560 |
| VASP | r2scan+rvv10 | 600 | Tl2Sb2O6 | 17.316 | 5 | −204.64824 | 0.068 | 0.0054 |
| VASP | r2scan+rvv10 | 600 | Tl2Sb2O6 | 17.316 | 35 | −204.64896 | 0.049 | 0.0064 |
| VASP | r2scan+rvv10 (spin) | 500 | Sb4O8 | 12.907 | 13 | −166.10136 |  | 0.0462 |
| VASP | r2scan+rvv10 | 600 | Sb4O8 | 12.714 | 12 | −166.12667 | −0.065 | 0.0104 |
| VASP | r2scan+rvv10 | 600 | Sb4O8 | 12.714 | 42 | −166.12369 | −0.063 | 0.0106 |
| VASP | r2scan+rvv10 (spin) | 500 | K8Ag4Sb12O36 | 14.508 | 4 | −748.96908 |  | 0.1043 |
| VASP | r2scan+rvv10 | 600 | K8Ag4Sb12O36 | 14.277 | 2 | −749.11025 | 0.011 | 0.0065 |
| VASP | r2scan+rvv10 | 600 | K8Ag4Sb12O36 | 14.277 | 6 | −749.13553 | 0.001 | 0.0111 |
| VASP | r2scan+rvv10 (spin) | 500 | Li16Ag10 | 16.644 | 4 | −255.78472 |  | 0.0268 |
| VASP | r2scan+rvv10 | 600 | Li16Ag10 | 16.288 | 4 | −256.07213 | 0.004 | 0.0158 |
| VASP | r2scan+rvv10 (spin) | 500 | Li16Ag10 | 16.288 | 8 | −255.66949 |  | 0.0608 |
| VASP | r2scan+rvv10 | 500 | Li16Ag10 | 16.288 | 8 | −255.66948 |  | 0.0631 |
| VASP | r2scan+rvv10 | 600 | Li16Ag10 | 16.288 | 10 | −255.95654 | 0.004 | 0.0564 |
| VASP | r2scan+rvv10 (spin) | 500 | Li3Hg1 | 17.050 | 12 | −61.99606 |  | 0.0000 |
| VASP | r2scan+rvv10 | 600 | Li3Hg1 | 17.019 | 18 | −61.98620 | 0.031 | 0.0000 |
| VASP | r2scan+rvv10 | 600 | Li3Hg1 | 17.032 | 18 | −61.98630 | 0.006 | 0.0000 |
| VASP | r2scan+rvv10 | 600 | Li3Hg1 | 17.032 | 163 | −61.97760 | −0.168 | 0.0000 |
| VASP | r2scan+rvv10 (spin) | 500 | Li2O1 | 7.961 | 16 | −19.90133 |  | 0.0000 |
| VASP | r2scan+rvv10 | 600 | Li2O1 | 7.968 | 10 | −19.90801 | 0.002 | 0.0000 |
| VASP | r2scan+rvv10 | 600 | Li2O1 | 7.968 | 35 | −19.90823 | 0.003 | 0.0000 |
| VASP | r2scan+rvv10 (spin) | 500 | Li6Sb2 | 19.622 | 8 | −80.78822 |  | 0.0083 |
| VASP | r2scan+rvv10 | 600 | Li6Sb2 | 19.623 | 8 | −80.82006 | 0.003 | 0.0025 |
| VASP | r2scan+rvv10 | 600 | Li6Sb2 | 19.623 | 24 | −80.86803 | −0.197 | 0.0038 |
| VASP | r2scan+rvv10 (spin) | 500 | Li26Tl6 | 18.381 | 3 | −428.03733 |  | 0.1076 |
| VASP | r2scan+rvv10 | 600 | Li26Tl6 | 18.016 | 3 | −428.42109 | 0.024 | 0.0071 |
| VASP | r2scan+rvv10 | 600 | Li26Tl6 | 18.016 | 10 | −428.09430 | −0.121 | 0.0305 |
| VASP | r2scan+rvv10 (spin) | 500 | K1 | 78.046 | 8 | −8.09404 |  | 0.0000 |
| VASP | r2scan+rvv10 (spin) | 600 | K1 | 75.119 | 16 | −8.14689 | 0.005 | 0.0000 |
| VASP | r2scan+rvv10 (spin) | 600 | K1 | 75.105 | 16 | −8.14689 | 0.002 | 0.0000 |
| VASP | r2scan+rvv10 | 600 | K1 | 75.119 | 56 | −8.15328 | −0.009 | 0.0000 |
| VASP | r2scan+rvv10 (spin) | 500 | Hg2Li4 | 17.205 | 18 | −115.52714 |  | 0.0634 |
| VASP | r2scan+rvv10 | 600 | Hg2Li4 | 17.057 | 22 | −115.54976 | −0.008 | 0.0171 |
| VASP | r2scan+rvv10 (spin) | 500 | Hg2Li4 | 17.057 | 50 | −115.52655 |  | 0.0077 |
| VASP | r2scan+rvv10 | 500 | Hg2Li4 | 17.057 | 50 | −115.52655 |  | 0.0080 |
| VASP | r2scan+rvv10 | 600 | Hg2Li4 | 17.057 | 92 | −115.57110 | −0.182 | 0.0319 |
| VASP | r2scan+rvv10 (spin) | 500 | Li3Tl1 | 18.099 | 8 | −65.79491 |  | 0.0000 |
| VASP | r2scan+rvv10 (spin) | 600 | Li3Tl1 | 18.145 | 10 | −65.77781 | 0.000 | 0.0000 |
| VASP | r2scan+rvv10 (spin) | 600 | Li3Tl1 | 18.147 | 10 | −65.77781 | −0.007 | 0.0000 |
| VASP | r2scan+rvv10 | 600 | Li3Tl1 | 18.145 | 72 | −65.81104 | −0.149 | 0.0000 |
| VASP | r2scan+rvv10 (spin) | 500 | Hg1Ag5Li6 | 15.894 | 10 | −169.21608 |  | 0.0648 |
| VASP | r2scan+rvv10 (spin) | 600 | Hg1Ag5Li6 | 15.593 | 17 | −169.14461 | −0.070 | 0.0122 |
| VASP | r2scan+rvv10 (spin) | 500 | Hg1Ag5Li6 | 15.593 | 34 | −168.91827 |  | 0.0385 |
| VASP | r2scan+rvv10 | 500 | Hg1Ag5Li6 | 15.593 | 34 | −168.91827 |  | 0.0383 |
| VASP | r2scan+rvv10 | 600 | Hg1Ag5Li6 | 15.593 | 60 | −169.03497 | −0.215 | 0.0290 |
| VASP | r2scan+rvv10 (spin) | 500 | K2Li4Sb2 | 27.147 | 10 | −88.68392 |  | 0.0450 |
| VASP | r2scan+rvv10 | 600 | K2Li4Sb2 | 27.026 | 9 | −88.70188 | −0.003 | 0.0089 |
| VASP | r2scan+rvv10 | 600 | K2Li4Sb2 | 27.026 | 30 | −88.71445 | −0.027 | 0.0272 |
